# Excerpts of the DFT runs: Sr6Ti3Ge2RuO18

Calculated with VASP (r²SCAN+rVV10).

The nominal charges in Sr6Ti3Ge2RuO18 are Sr +2, Ti +4, Ge +4, Ru +4 and O -2.

VASP, the last line of OSZICAR for every state that had DFT:
polymorph F1, state F1-2, 60 atoms: 1 F= -.81404914E+03 E0= -.81404914E+03  d E =-.564971E-13  mag=     4.0002
    E0 / atoms = -814.04914 / 60 = -13.56749 eV
polymorph F1, state F1-1, 60 atoms: 1 F= -.81404532E+03 E0= -.81404532E+03  d E =-.559125E-11  mag=     3.9999
    E0 / atoms = -814.04532 / 60 = -13.56742 eV
polymorph F1, state S12, 60 atoms: 1 F= -.81404341E+03 E0= -.81404341E+03  d E =-.859305E-10  mag=     4.0001
    E0 / atoms = -814.04341 / 60 = -13.56739 eV
polymorph F1, state F1-1′, 60 atoms: 1 F= -.81403821E+03 E0= -.81403821E+03  d E =-.597941E-11  mag=     3.9998
    E0 / atoms = -814.03821 / 60 = -13.56730 eV
polymorph F1, state F1-3, 60 atoms: 1 F= -.81401638E+03 E0= -.81401638E+03  d E =-.123161E-17  mag=     4.0011
    E0 / atoms = -814.01638 / 60 = -13.56694 eV
polymorph F1, state S19, 60 atoms: 1 F= -.81396745E+03 E0= -.81396745E+03  d E =-.380877E-10  mag=     4.0002
    E0 / atoms = -813.96745 / 60 = -13.56612 eV
polymorph F1, state S8, 30 atoms: 1 F= -.40698615E+03 E0= -.40697756E+03  d E =-.171832E-01  mag=     2.0000
    E0 / atoms = -406.97756 / 30 = -13.56592 eV
polymorph F1, state S110, 60 atoms: 1 F= -.81379236E+03 E0= -.81378997E+03  d E =-.478090E-02  mag=     4.0002
    E0 / atoms = -813.78997 / 60 = -13.56317 eV
polymorph F1, state F1-15, 60 atoms: 1 F= -.81366467E+03 E0= -.81366467E+03  d E =-.896015E-20  mag=     4.0012
    E0 / atoms = -813.66467 / 60 = -13.56108 eV
polymorph F1, state F1-6, 60 atoms: 1 F= -.81357870E+03 E0= -.81357870E+03  d E =-.828398E-11  mag=     4.0006
    E0 / atoms = -813.57870 / 60 = -13.55964 eV
polymorph F1, state S259, 60 atoms: 1 F= -.81355309E+03 E0= -.81354960E+03  d E =-.699545E-02  mag=     4.0004
    E0 / atoms = -813.54960 / 60 = -13.55916 eV
polymorph F1, state S545, 60 atoms: 1 F= -.81339042E+03 E0= -.81338880E+03  d E =-.323853E-02  mag=     4.0003
    E0 / atoms = -813.38880 / 60 = -13.55648 eV
polymorph F1, state F1-SQS, 60 atoms: 1 F= -.81333396E+03 E0= -.81333396E+03  d E =-.132501E-10  mag=     4.0007
    E0 / atoms = -813.33396 / 60 = -13.55557 eV
polymorph F1, state F1-156, 60 atoms: 1 F= -.81324809E+03 E0= -.81324809E+03  d E =-.724911E-16  mag=     4.0002
    E0 / atoms = -813.24809 / 60 = -13.55413 eV
polymorph S1335, state S1335, 60 atoms: 1 F= -.81060004E+03 E0= -.81060004E+03  d E =-.282592E-33  mag=     4.0000
    E0 / atoms = -810.60004 / 60 = -13.51000 eV

VASP's OSZICAR for state F1-2:
       N       E                     dE             d eps       ncg     rms          rms(c)
DAV:   1     0.118051105992E+05    0.11805E+05   -0.19538E+05 21910   0.299E+03
DAV:   2     0.240947225323E+04   -0.93956E+04   -0.81516E+04 17000   0.135E+03
DAV:   3    -0.564281363235E+03   -0.29738E+04   -0.27030E+04 24185   0.488E+02
DAV:   4    -0.107693319088E+04   -0.51265E+03   -0.49070E+03 28040   0.275E+02
DAV:   5    -0.113423476669E+04   -0.57302E+02   -0.56090E+02 30000   0.104E+02
DAV:   6    -0.114127542090E+04   -0.70407E+01   -0.69654E+01 30000   0.418E+01    0.866E+01
DAV:   7    -0.842813772686E+03    0.29846E+03   -0.98674E+01 27480   0.458E+01    0.552E+01
DAV:   8    -0.815182719089E+03    0.27631E+02   -0.16025E+02 28270   0.544E+01    0.351E+01
DAV:   9    -0.814629172211E+03    0.55355E+00   -0.22024E+01 28440   0.262E+01    0.306E+01
DAV:  10    -0.814468050465E+03    0.16112E+00   -0.27049E+00 29310   0.716E+00    0.224E+01
DAV:  11    -0.814030845739E+03    0.43720E+00   -0.10475E+00 27990   0.691E+00    0.137E+01
DAV:  12    -0.814146675150E+03   -0.11583E+00   -0.19144E+00 26400   0.720E+00    0.329E+00
DAV:  13    -0.814031932345E+03    0.11474E+00   -0.27288E-01 29100   0.349E+00    0.216E+00
DAV:  14    -0.814045170968E+03   -0.13239E-01   -0.71547E-02 28590   0.100E+00    0.168E+00
DAV:  15    -0.814049903514E+03   -0.47325E-02   -0.17917E-02 28240   0.861E-01    0.492E-01
DAV:  16    -0.814049104680E+03    0.79883E-03   -0.26674E-03 29050   0.362E-01    0.249E-01
DAV:  17    -0.814049199371E+03   -0.94691E-04   -0.69944E-04 28970   0.903E-02    0.246E-01
DAV:  18    -0.814049197651E+03    0.17203E-05   -0.30638E-05 15580   0.383E-02
   1 F= -.81404920E+03 E0= -.81404920E+03  d E =-.177327E-19  mag=     4.0008

VASP's OUTCAR for state F1-2, positions and forces, with the atoms in the order O O O O O O O O O O O O O O O O O O O O O O O O O O O O O O O O O O O O Ti Ti Ti Ti Ti Ti Ge Ge Ge Ge Sr Sr Sr Sr Sr Sr Sr Sr Sr Sr Sr Sr Ru Ru:
 POSITION                                       TOTAL-FORCE (eV/Angst)
 -----------------------------------------------------------------------------------
      4.71695      2.74887      7.77039         0.001631     -0.008956      0.002679
      2.37318     -6.82498      7.75964        -0.005797     -0.003732     -0.001253
      4.72684      0.00044      7.77330        -0.004114     -0.007711     -0.005690
      3.11716      0.03326      5.53604         0.006204     -0.005533      0.006114
      5.55303     -1.36425      5.53118         0.003982      0.003783     -0.008527
      3.15723     -2.72497      5.55087         0.009827      0.009964      0.006604
      1.55219     -2.70397      3.32626         0.003534     -0.002275      0.005289
      3.96280     -4.08946      3.30913        -0.000587      0.002473      0.003349
      6.31421      2.75487      3.35488        -0.004761     -0.008521     -0.005247
      3.15379     -5.47211      5.58563        -0.003793      0.005679     -0.002475
      0.72927      1.38428      5.58988        -0.002595      0.001086      0.002026
     -1.58089      0.02997      5.55792        -0.003826     -0.001584     -0.004719
      6.31419     -0.00044      3.30970        -0.004114      0.007711     -0.005690
      3.96054      6.82498      3.29605        -0.005797      0.003732     -0.001253
      6.30430     -2.74887      3.30679         0.001631      0.008956      0.002679
      4.73434     -2.76861      1.12101        -0.000735      0.004747     -0.005425
      2.34163      4.08740      1.13408         0.002580     -0.002760      0.001979
      4.76605     -5.44457      1.11025         0.001509      0.003398      0.004053
      1.52806      2.76727      3.32337         0.001553     -0.001359     -0.000402
      3.88980      1.38205      3.32983         0.000167      0.000457      0.001267
      1.51977     -0.01156      3.31060         0.001096      0.001106      0.000311
      0.00647     -0.02997      1.09432        -0.003826      0.001584     -0.004719
      2.31662     -1.38428      1.12628        -0.002595     -0.001086      0.002026
      4.74114      5.47211      1.12203        -0.003793     -0.005679     -0.002475
      4.72686     -2.75487      7.81848        -0.004761      0.008521     -0.005247
      2.37545      4.08946      7.77273        -0.000587     -0.002473      0.003349
     -0.03516      2.70397      7.78986         0.003534      0.002275      0.005289
      4.74458      2.72497      1.08727         0.009827     -0.009964      0.006604
      7.14038      1.36425      1.06759         0.003982     -0.003783     -0.008527
      4.70451     -0.03326      1.07244         0.006204      0.005533      0.006114
     -0.06758      0.01156      7.77419         0.001096     -0.001106      0.000311
      2.30245     -1.38205      7.79343         0.000167     -0.000457      0.001267
     -0.05929     -2.76727      7.78697         0.001553      0.001359     -0.000402
      3.17870      5.44457      5.57385         0.001509     -0.003398      0.004053
      0.75428     -4.08740      5.59768         0.002580      0.002760      0.001979
      3.14699      2.76861      5.58460        -0.000735     -0.004747     -0.005425
      3.96390     -6.80380      0.00402         0.010392      0.017114      0.006569
      2.34423     -4.11234      4.43276        -0.005111     -0.007037     -0.005005
      2.37655      6.80380      4.46761         0.010392     -0.017114      0.006569
      2.33859      1.37800      4.43426        -0.009359      0.008667     -0.001386
      0.75688      4.11234      8.89636        -0.005111      0.007037     -0.005005
      0.75124     -1.37800      8.89786        -0.009359     -0.008667     -0.001386
     -0.81432      1.36909      6.67768         0.004406      0.001505      0.002602
      5.52105     -4.09060      2.21903        -0.000310     -0.002145      0.000978
      0.77303     -1.36909      2.21408         0.004406     -0.001505      0.002602
      3.93370      4.09060      6.68263        -0.000310      0.002145      0.000978
      5.51581      1.38469      5.56995        -0.000911      0.006293     -0.000591
      3.92112     -1.37901      3.31041        -0.003886     -0.001396     -0.004989
      2.36324     -4.08191      1.09186         0.003674      0.003992     -0.000068
      3.95301     -6.83195      3.34009         0.005174      0.004100      0.001555
      7.10316     -1.38469      1.10636        -0.000911     -0.006293     -0.000591
      2.34025     -4.10557      7.79687        -0.000432     -0.001057      0.003107
      2.34799      1.36024      1.09204        -0.001887     -0.002429     -0.000449
      2.36566      6.83195      7.80369         0.005174     -0.004100      0.001555
      0.77589      4.08191      5.55546         0.003674     -0.003992     -0.000068
      2.33377      1.37901      7.77401        -0.003886      0.001396     -0.004989
      0.76064     -1.36024      5.55563        -0.001887      0.002429     -0.000449
      3.92760      4.10557      3.33327        -0.000432      0.001057      0.003107
      3.92941     -1.35401      6.67002        -0.007624      0.003301     -0.002258
      5.51676      1.35401      2.20642        -0.007624     -0.003301     -0.002258
 -----------------------------------------------------------------------------------
    total drift:                                0.052469      0.000000      0.065344
